# A shear to the peak of the stress for F1-1: Ca3Sc2P4O16

Its self-consistent runs, the preliminary ones and those for corrections included. Energies and band edges depend on the cutoff and k-points, and different programs and functionals share no zero. A gap that is reported also takes in k-points off these meshes
| Program | Functional | Cutoff (eV) | Cell | Å³/atom | k-points | Energy (eV) | Band edges on its mesh (eV) | Pressure (GPa) | Largest force (eV/Å) |
| --- | --- | --- | --- | --- | --- | --- | --- | --- | --- |
| Our DFT code | r2scan+rvv10 | 500 | Ca6Sc4P8O32 | 12.652 | 10 | −43813.46331 | 4.7976 9.8085 | −0.000 | 0.0037 |
| Our DFT code | r2scan+rvv10 | 500 | Ca6Sc4P8O32 | 12.652 | 38 | −43813.46349 | 4.7984 9.8081 | −0.000 | 0.0038 |
| Our DFT code | r2scan+rvv10 | 500 | Ca6Sc4P8O32 | 12.652 | 16 | −43813.45015 | 4.8046 9.8152 | −0.115 | 0.0005 |
| Our DFT code | r2scan+rvv10 | 500 | Ca6Sc4P8O32 | 12.779 | 16 | −43813.41928 | 4.6995 9.6798 | −0.857 | 0.0008 |
| Our DFT code | r2scan+rvv10 | 500 | Ca6Sc4P8O32 | 12.779 | 16 | −43813.41517 | 4.6939 9.6913 | −0.999 | 0.0021 |
| Our DFT code | r2scan+rvv10 | 500 | Ca6Sc4P8O32 | 12.779 | 16 | −43813.41869 | 4.6915 9.6826 | −0.909 | 0.0013 |
| Our DFT code | r2scan+rvv10 | 500 | Ca6Sc4P8O32 | 12.652 | 16 | −43813.43652 | 4.8051 9.8083 | −0.168 | 0.0021 |
| Our DFT code | r2scan+rvv10 | 500 | Ca6Sc4P8O32 | 12.652 | 16 | −43813.43960 | 4.8098 9.8229 | −0.088 | 0.0008 |
| Our DFT code | r2scan+rvv10 | 500 | Ca6Sc4P8O32 | 12.635 | 16 | −43813.45087 | 4.8189 9.8351 | 0.007 | 0.0013 |
| Our DFT code | r2scan+rvv10 | 500 | Ca6Sc4P8O32 | 12.636 | 16 | −43813.45087 | 4.8181 9.8334 | −0.001 | 0.0014 |
| Our DFT code | r2scan+rvv10 | 500 | Ca6Sc4P8O32 | 12.587 | 16 | −43813.24823 | 4.8792 9.8946 | 0.142 | 0.0008 |
| Our DFT code | r2scan+rvv10 | 500 | Ca6Sc4P8O32 | 12.608 | 16 | −43813.24975 | 4.8612 9.8718 | 0.013 | 0.0017 |
| Our DFT code | r2scan+rvv10 | 500 | Ca6Sc4P8O32 | 12.610 | 16 | −43813.24994 | 4.8600 9.8711 | 0.003 | 0.0016 |
| Our DFT code | r2scan+rvv10 | 500 | Ca6Sc4P8O32 | 12.576 | 16 | −43812.57745 | 4.9298 9.8996 | 0.411 | 0.0009 |
| Our DFT code | r2scan+rvv10 | 500 | Ca6Sc4P8O32 | 12.644 | 16 | −43812.59124 | 4.8804 9.8416 | 0.057 | 0.0009 |
| Our DFT code | r2scan+rvv10 | 500 | Ca6Sc4P8O32 | 12.655 | 16 | −43812.59237 | 4.8720 9.8317 | −0.002 | 0.0012 |
| Our DFT code | r2scan+rvv10 | 500 | Ca6Sc4P8O32 | 12.700 | 16 | −43811.63275 | 4.9081 9.7274 | 0.445 | 0.0024 |
| Our DFT code | r2scan+rvv10 | 500 | Ca6Sc4P8O32 | 12.764 | 16 | −43811.64783 | 4.8659 9.6711 | 0.031 | 0.0045 |
| Our DFT code | r2scan+rvv10 | 500 | Ca6Sc4P8O32 | 12.770 | 16 | −43811.65013 | 4.8620 9.6685 | 0.003 | 0.0037 |
| Our DFT code | r2scan+rvv10 | 500 | Ca6Sc4P8O32 | 12.885 | 16 | −43810.75519 | 4.9379 9.5724 | −0.405 | 0.0072 |
| Our DFT code | r2scan+rvv10 | 500 | Ca6Sc4P8O32 | 12.808 | 16 | −43810.75551 | 5.0125 9.6316 | −0.098 | 0.0025 |
| Our DFT code | r2scan+rvv10 | 500 | Ca6Sc4P8O32 | 12.782 | 16 | −43810.75475 | 5.0336 9.6396 | 0.009 | 0.0049 |
| Our DFT code | r2scan+rvv10 | 500 | Ca6Sc4P8O32 | 12.793 | 16 | −43809.97441 | 5.1221 9.4181 | −0.109 | 0.0033 |
| Our DFT code | r2scan+rvv10 | 500 | Ca6Sc4P8O32 | 12.887 | 16 | −43810.10357 | 5.0292 9.5062 | 0.129 | 0.0047 |
| Our DFT code | r2scan+rvv10 | 500 | Ca6Sc4P8O32 | 13.055 | 16 | −43810.26529 | 5.0850 9.3433 | −0.409 | 0.0037 |
| Our DFT code | r2scan+rvv10 | 500 | Ca6Sc4P8O32 | 13.105 | 16 | −43810.34730 | 5.1102 9.2697 | −0.920 | 0.0099 |
| Our DFT code | r2scan+rvv10 | 500 | Ca6Sc4P8O32 | 12.946 | 16 | −43810.50344 | 5.2177 9.4017 | −0.190 | 0.0054 |
| Our DFT code | r2scan+rvv10 | 500 | Ca6Sc4P8O32 | 12.873 | 16 | −43810.52448 | 5.2810 9.4648 | 0.081 | 0.0056 |
| Our DFT code | r2scan+rvv10 | 500 | Ca6Sc4P8O32 | 12.873 | 16 | −43810.53107 | 5.2814 9.4621 | 0.044 | 0.0059 |
| Our DFT code | r2scan+rvv10 | 500 | Ca6Sc4P8O32 | 12.877 | 16 | −43810.53473 | 5.2790 9.4574 | −0.003 | 0.0060 |
| Our DFT code | r2scan+rvv10 | 500 | Ca6Sc4P8O32 | 12.776 | 16 | −43811.11766 | 4.9134 9.6303 | 0.100 | 0.0052 |
| Our DFT code | r2scan+rvv10 | 500 | Ca6Sc4P8O32 | 12.793 | 16 | −43811.12417 | 4.8946 9.6112 | 0.030 | 0.0037 |
| Our DFT code | r2scan+rvv10 | 500 | Ca6Sc4P8O32 | 12.788 | 16 | −43810.20274 | 5.0497 9.7225 | 0.136 | 0.0086 |
| Our DFT code | r2scan+rvv10 | 500 | Ca6Sc4P8O32 | 12.868 | 16 | −43810.28133 | 5.0576 9.6466 | 0.053 | 0.0111 |
| Our DFT code | r2scan+rvv10 | 500 | Ca6Sc4P8O32 | 13.059 | 16 | −43810.33517 | 5.0425 9.4652 | −0.837 | 0.0112 |
| Our DFT code | r2scan+rvv10 | 500 | Ca6Sc4P8O32 | 12.908 | 16 | −43810.36565 | 5.1214 9.5945 | −0.099 | 0.0110 |
| Our DFT code | r2scan+rvv10 | 500 | Ca6Sc4P8O32 | 12.897 | 16 | −43810.38466 | 5.1465 9.6045 | −0.033 | 0.0054 |
| Our DFT code | r2scan+rvv10 | 500 | Ca6Sc4P8O32 | 12.889 | 16 | −43810.40793 | 5.1730 9.6119 | 0.006 | 0.0087 |
| Our DFT code | r2scan+rvv10 | 500 | Ca6Sc4P8O32 | 12.889 | 16 | −43810.40814 | 5.1709 9.6123 | 0.003 | 0.0082 |
| Our DFT code | r2scan+rvv10 | 500 | Ca6Sc4P8O32 | 12.782 | 16 | −43811.39527 | 4.8794 9.6363 | 0.026 | 0.0088 |
| Our DFT code | r2scan+rvv10 | 500 | Ca6Sc4P8O32 | 12.788 | 16 | −43810.82785 | 4.9297 9.6000 | 0.088 | 0.0102 |
| Our DFT code | r2scan+rvv10 | 500 | Ca6Sc4P8O32 | 12.809 | 16 | −43810.83771 | 4.9085 9.5828 | 0.014 | 0.0045 |
